# More states and competing phases in DFT: LiInAgAuI6

DFT here is VASP in r²SCAN+rVV10.

LiInI4, as DFT relaxed it:
P-42c; a 6.310, b 6.310, c 12.116, α 90.0, β 90.0, γ 90.0
Li 2e 0.000 0.000 0.000
In 2d 0.000 0.500 0.250
I 8n 0.256 0.263 0.878
Li has 4 I at 2.75 Å; In has 4 I at 2.74 Å.

The relaxation of LiInI4 on the coarser k-mesh, printed by the script:
step   energy/eV  volume/Å³  force/(eV/Å)  pressure/GPa  cycles
   1   -257.6667    509.687        0.0388        -0.266      11
   2  -257.68671    499.548        0.0382        -0.126      12
   3  -257.71238    488.066        0.0197        -0.011      13
   4  -257.72112    482.264         0.014         0.047      13
   5  -257.72159    482.396        0.0033        -0.006      11

VASP's OSZICAR for LiInI4, on the final 4×4×2 k-mesh:
       N       E                     dE             d eps       ncg     rms          rms(c)
DAV:   1    -0.257763369501E+03   -0.25776E+03   -0.23850E+00  2472   0.178E+01    0.378E+00
DAV:   2    -0.257718963141E+03    0.44406E-01   -0.22367E-01  2976   0.108E+01    0.221E+00
DAV:   3    -0.257718326836E+03    0.63630E-03   -0.78106E-02  2992   0.442E+00    0.118E+00
DAV:   4    -0.257722433352E+03   -0.41065E-02   -0.16499E-02  2504   0.121E+00    0.542E-01
DAV:   5    -0.257722552172E+03   -0.11882E-03   -0.24576E-03  3008   0.524E-01    0.306E-01
DAV:   6    -0.257722515781E+03    0.36391E-04   -0.81315E-04  2816   0.463E-01    0.286E-02
DAV:   7    -0.257722549800E+03   -0.34020E-04   -0.20576E-04  2696   0.132E-01    0.412E-02
DAV:   8    -0.257722550036E+03   -0.23567E-06   -0.63278E-06  1560   0.250E-02
   1 F= -.25772255E+03 E0= -.25772255E+03  d E =-.396864E-27

AgAuI4, as DFT relaxed it:
C2/c; a 17.028, b 4.477, c 13.113, α 90.0, β 124.8, γ 90.0
Ag 4e 0.000 0.212 0.750
Au 4d 0.250 0.750 0.000
I 8f 0.921 0.198 0.038
I 8f 0.176 0.588 0.298
Ag has 4 I at 2.84–2.94 Å; Au has 4 I at 2.66–2.67 Å.

The relaxation of AgAuI4 on the coarser k-mesh, printed by the script:
step   energy/eV  volume/Å³  force/(eV/Å)  pressure/GPa  cycles
   1  -332.64818    432.877        0.1702        -0.686      10
   2  -332.68661    424.267        0.1715        -0.459      12
   3   -332.7474    419.877        0.0876        -0.339      15
   4  -332.78983    409.138        0.0565         0.037      13
   5   -332.7897    409.184        0.0422         0.017      13
   6  -332.79494    410.785        0.0168         0.002      11
   7  -332.79407    410.622        0.0236        -0.029      11
   8  -332.79569     410.38          0.01          0.01      12

VASP's OSZICAR for AgAuI4, on the final 6×3×2 k-mesh:
       N       E                     dE             d eps       ncg     rms          rms(c)
DAV:   1    -0.332850212146E+03   -0.33285E+03   -0.40297E+00  5316   0.146E+01    0.634E+00
DAV:   2    -0.332806542994E+03    0.43669E-01   -0.31621E-01  6240   0.824E+00    0.508E+00
DAV:   3    -0.332815689404E+03   -0.91464E-02   -0.15041E-01  6172   0.361E+00    0.838E-01
DAV:   4    -0.332808944026E+03    0.67454E-02   -0.43250E-02  5464   0.354E+00    0.380E-01
DAV:   5    -0.332809836286E+03   -0.89226E-03   -0.93353E-03  5408   0.568E-01    0.130E-01
DAV:   6    -0.332809844737E+03   -0.84517E-05   -0.10556E-03  5360   0.534E-01    0.751E-02
DAV:   7    -0.332809866955E+03   -0.22217E-04   -0.19183E-04  5464   0.113E-01    0.453E-02
DAV:   8    -0.332809860928E+03    0.60271E-05   -0.33130E-05  4584   0.883E-02    0.113E-02
DAV:   9    -0.332809859844E+03    0.10841E-05   -0.21591E-05  3960   0.396E-02
   1 F= -.33280986E+03 E0= -.33280986E+03  d E =-.798681E-13

Li4AgI5, as DFT relaxed it:
P3m1; a 4.540, b 4.540, c 36.777, α 90.0, β 90.0, γ 120.0
Li 1b 0.333 0.667 0.503
Li 1b 0.333 0.667 0.701
Li 1b 0.333 0.667 0.898
Li 1c 0.667 0.333 0.997
Li 1c 0.667 0.333 0.201
Li 1c 0.667 0.333 0.404
Li 1c 0.667 0.333 0.602
Li 1c 0.667 0.333 0.799
Ag 1b 0.333 0.667 0.097
Ag 1b 0.333 0.667 0.300
I 1b 0.333 0.667 0.020
I 1b 0.333 0.667 0.223
I 1b 0.333 0.667 0.427
I 1b 0.333 0.667 0.626
I 1b 0.333 0.667 0.823
I 1c 0.667 0.333 0.126
I 1c 0.667 0.333 0.329
I 1c 0.667 0.333 0.527
I 1c 0.667 0.333 0.724
I 1c 0.667 0.333 0.922
Li has 4 I at 2.75–2.77 Å; Ag has 4 I at 2.81–2.83 Å.

The relaxation of Li4AgI5 on the coarser k-mesh, printed by the script:
step   energy/eV  volume/Å³  force/(eV/Å)  pressure/GPa  cycles
   1  -336.27977    666.802        0.0709         -0.29      14
   2  -336.28694    653.555        0.0741         0.063      12
   3  -336.28976    656.575        0.0192        -0.016      14

VASP's OSZICAR for Li4AgI5, on the final 6×6×1 k-mesh:
       N       E                     dE             d eps       ncg     rms          rms(c)
DAV:   1    -0.336394425075E+03   -0.33639E+03   -0.57367E+00  1960   0.180E+01    0.501E+00
DAV:   2    -0.336298685228E+03    0.95740E-01   -0.77193E-01  2004   0.106E+01    0.374E+00
DAV:   3    -0.336312595133E+03   -0.13910E-01   -0.25778E-01  2052   0.354E+00    0.221E+00
DAV:   4    -0.336316178297E+03   -0.35832E-02   -0.63900E-02  1952   0.349E+00    0.606E-01
DAV:   5    -0.336316802225E+03   -0.62393E-03   -0.15353E-02  1964   0.158E+00    0.303E-01
DAV:   6    -0.336317413127E+03   -0.61090E-03   -0.45536E-03  2048   0.438E-01    0.325E-01
DAV:   7    -0.336317346097E+03    0.67029E-04   -0.24554E-04  1852   0.116E-01    0.291E-01
DAV:   8    -0.336317331455E+03    0.14642E-04   -0.59825E-04  1872   0.195E-01    0.117E-01
DAV:   9    -0.336317449816E+03   -0.11836E-03   -0.51601E-04  2168   0.213E-01    0.151E-01
DAV:  10    -0.336317430228E+03    0.19588E-04   -0.74514E-05  1692   0.482E-02    0.102E-01
DAV:  11    -0.336317427223E+03    0.30049E-05   -0.54514E-06   952   0.117E-02
   1 F= -.33631743E+03 E0= -.33631743E+03  d E =-.274848E-24

Li3AgI4, as DFT relaxed it:
I-42m; a 6.400, b 6.400, c 12.790, α 90.0, β 90.0, γ 90.0
Li 2b 0.500 0.500 0.000
Li 4d 0.500 0.000 0.750
Ag 2a 0.000 0.000 0.000
I 8i 0.756 0.244 0.628
Li has 4 I at 2.74–2.75 Å; Ag has 4 I at 2.84 Å.

The relaxation of Li3AgI4 on the coarser k-mesh, printed by the script:
step   energy/eV  volume/Å³  force/(eV/Å)  pressure/GPa  cycles
   1  -137.00726    266.773        0.0311         -0.38      13
   2  -137.01224    261.473        0.0313        -0.016      11
   3  -137.01283    261.932        0.0029        -0.047      16

VASP's OSZICAR for Li3AgI4, on the final 4×4×4 k-mesh:
       N       E                     dE             d eps       ncg     rms          rms(c)
DAV:   1    -0.137150729849E+03   -0.13715E+03   -0.32375E+00  1676   0.301E+01    0.312E+00
DAV:   2    -0.137005770808E+03    0.14496E+00   -0.82419E-01  1724   0.150E+01    0.246E+00
DAV:   3    -0.137009127916E+03   -0.33571E-02   -0.18899E-01  1832   0.472E+00    0.173E+00
DAV:   4    -0.137014427002E+03   -0.52991E-02   -0.38701E-02  1708   0.405E+00    0.607E-01
DAV:   5    -0.137013163205E+03    0.12638E-02   -0.11333E-02  1532   0.276E+00    0.213E-01
DAV:   6    -0.137013542743E+03   -0.37954E-03   -0.36612E-03  1700   0.324E-01    0.198E-01
DAV:   7    -0.137013553173E+03   -0.10430E-04   -0.73035E-05  1488   0.481E-02    0.199E-01
DAV:   8    -0.137013445947E+03    0.10723E-03   -0.98461E-05  1704   0.246E-01    0.139E-01
DAV:   9    -0.137013694286E+03   -0.24834E-03   -0.87296E-04  1780   0.544E-01    0.174E-01
DAV:  10    -0.137013696621E+03   -0.23349E-05   -0.19527E-04  1628   0.103E-01    0.172E-01
DAV:  11    -0.137013688423E+03    0.81979E-05   -0.39462E-06  1076   0.323E-02    0.154E-01
DAV:  12    -0.137013665656E+03    0.22767E-04   -0.24394E-04  1676   0.338E-01    0.403E-02
DAV:  13    -0.137013694150E+03   -0.28494E-04   -0.10479E-04  1252   0.439E-02    0.630E-02
DAV:  14    -0.137013687698E+03    0.64523E-05   -0.70350E-06  1292   0.625E-02    0.315E-02
DAV:  15    -0.137013690340E+03   -0.26424E-05   -0.24250E-05  1652   0.753E-02    0.183E-02
DAV:  16    -0.137013692261E+03   -0.19206E-05   -0.18546E-06   664   0.209E-02
   1 F= -.13701369E+03 E0= -.13701369E+03  d E =-.202892E-13

Li2AgI3, as DFT relaxed it:
Cc; a 7.845, b 13.613, c 7.868, α 90.0, β 109.5, γ 90.0
Li 4a 0.015 0.418 0.007
Li 4a 0.011 0.250 0.508
Ag 4a 0.511 0.414 0.508
I 4a 0.143 0.087 0.390
I 4a 0.140 0.256 0.879
I 4a 0.628 0.084 0.878
Li has 4 I at 2.74–2.75 Å; Ag has 4 I at 2.83–2.84 Å.

The relaxation of Li2AgI3 on the coarser k-mesh, printed by the script:
step   energy/eV  volume/Å³  force/(eV/Å)  pressure/GPa  cycles
   1  -211.73407    403.369        0.0341        -0.423      14
   2  -211.74465    395.356        0.0306        -0.129      10
   3  -211.74442    392.865         0.015         0.075      15
   4  -211.74581    394.831        0.0258        -0.016      13
   5  -211.73685    400.519        0.0445        -0.289      14
   6  -211.74566    395.962        0.0176        -0.083      14

VASP's OSZICAR for Li2AgI3, on the final 4×4×3 k-mesh:
       N       E                     dE             d eps       ncg     rms          rms(c)
DAV:   1    -0.211845177080E+03   -0.21185E+03   -0.43050E+00  3200   0.203E+01    0.372E+00
DAV:   2    -0.211731188744E+03    0.11399E+00   -0.54607E-01  3416   0.130E+01    0.288E+00
DAV:   3    -0.211744520208E+03   -0.13331E-01   -0.24036E-01  3472   0.434E+00    0.159E+00
DAV:   4    -0.211745677429E+03   -0.11572E-02   -0.61177E-02  3392   0.486E+00    0.583E-01
DAV:   5    -0.211745841958E+03   -0.16453E-03   -0.11510E-02  3288   0.236E+00    0.154E-01
DAV:   6    -0.211746177016E+03   -0.33506E-03   -0.22038E-03  3264   0.302E-01    0.171E-01
DAV:   7    -0.211746177831E+03   -0.81473E-06   -0.88023E-05  3400   0.504E-02    0.187E-01
DAV:   8    -0.211746356603E+03   -0.17877E-03   -0.15318E-04  2992   0.154E-01    0.250E-01
DAV:   9    -0.211746589560E+03   -0.23296E-03   -0.18232E-04  2464   0.106E-01    0.249E-01
DAV:  10    -0.211746522131E+03    0.67429E-04   -0.65653E-05  2976   0.827E-02    0.148E-01
DAV:  11    -0.211746523565E+03   -0.14340E-05   -0.14499E-05  2328   0.187E-02
   1 F= -.21174652E+03 E0= -.21174652E+03  d E =-.281019E-63

LiAgI2, as DFT relaxed it:
P3m1; a 4.572, b 4.572, c 7.399, α 90.0, β 90.0, γ 120.0
Li 1a 0.000 0.000 0.007
Ag 1b 0.333 0.667 0.495
I 1b 0.333 0.667 0.114
I 1a 0.000 0.000 0.634
Li has 4 I at 2.76–2.77 Å; Ag has 4 I at 2.81–2.83 Å.

The relaxation of LiAgI2 on the coarser k-mesh, printed by the script:
step  energy/eV  volume/Å³  force/(eV/Å)  pressure/GPa  cycles
   1   -74.7158    137.735        0.0375        -0.579      16
   2  -74.72181    134.999        0.0377        -0.172      11
   3  -74.72235    133.977        0.0152          0.02      12

VASP's OSZICAR for LiAgI2, on the final 6×6×3 k-mesh:
       N       E                     dE             d eps       ncg     rms          rms(c)
DAV:   1    -0.747866942666E+02   -0.74787E+02   -0.13946E+00  1560   0.199E+01    0.198E+00
DAV:   2    -0.747292579310E+02    0.57436E-01   -0.30037E-01  1696   0.115E+01    0.172E+00
DAV:   3    -0.747305680290E+02   -0.13101E-02   -0.49334E-02  1776   0.201E+00    0.116E+00
DAV:   4    -0.747313626053E+02   -0.79458E-03   -0.10337E-02  1544   0.203E+00    0.409E-01
DAV:   5    -0.747306607890E+02    0.70182E-03   -0.41016E-03  1752   0.169E+00    0.161E-01
DAV:   6    -0.747307452712E+02   -0.84482E-04   -0.10687E-03  1224   0.165E-01    0.157E-01
DAV:   7    -0.747307554036E+02   -0.10132E-04   -0.28436E-05  1752   0.531E-02    0.182E-01
DAV:   8    -0.747307580458E+02   -0.26421E-05   -0.23771E-04  1520   0.246E-01    0.538E-02
DAV:   9    -0.747307578825E+02    0.16324E-06   -0.35370E-05  1280   0.413E-02    0.633E-02
DAV:  10    -0.747307525103E+02    0.53723E-05   -0.43204E-06  1400   0.462E-02    0.350E-02
DAV:  11    -0.747307496800E+02    0.28303E-05   -0.28628E-05  1760   0.108E-01    0.311E-02
DAV:  12    -0.747307488551E+02    0.82484E-06   -0.65610E-06  1512   0.413E-02
   1 F= -.74730749E+02 E0= -.74730749E+02  d E =-.200736E-33

InI3, as DFT relaxed it:
C2/m; a 7.271, b 12.590, c 7.285, α 90.0, β 108.8, γ 90.0
In 4g 0.500 0.333 0.000
I 4i 0.234 0.000 0.248
I 8j 0.249 0.172 0.754
In has 6 I at 2.93 Å.

The relaxation of InI3 on the coarser k-mesh, printed by the script:
step   energy/eV  volume/Å³  force/(eV/Å)  pressure/GPa  cycles
   1  -195.38463    334.538         0.063        -0.377      10
   2  -195.40542    327.879         0.064        -0.227      10
   3   -195.4244    318.262        0.0292        -0.048      10
   4  -195.42483    315.693        0.0087         0.012      10

VASP's OSZICAR for InI3, on the final 4×4×4 k-mesh:
       N       E                     dE             d eps       ncg     rms          rms(c)
DAV:   1    -0.195435599344E+03   -0.19544E+03   -0.25481E+00  4048   0.121E+01    0.428E+00
DAV:   2    -0.195424713394E+03    0.10886E-01   -0.15780E-01  4472   0.520E+00    0.298E+00
DAV:   3    -0.195428723942E+03   -0.40105E-02   -0.62884E-02  4320   0.310E+00    0.450E-01
DAV:   4    -0.195428287135E+03    0.43681E-03   -0.85575E-03  4072   0.847E-01    0.373E-01
DAV:   5    -0.195428350566E+03   -0.63430E-04   -0.75993E-04  4168   0.233E-01    0.262E-01
DAV:   6    -0.195428319097E+03    0.31469E-04   -0.14360E-04  3640   0.155E-01    0.859E-02
DAV:   7    -0.195428316535E+03    0.25620E-05   -0.55266E-05  3712   0.721E-02    0.283E-02
DAV:   8    -0.195428316376E+03    0.15822E-06   -0.24458E-06  2064   0.203E-02
   1 F= -.19542832E+03 E0= -.19542832E+03  d E =-.482110E-14
